# Phonons of ScSiF7 in DFT: Sc3Si2As3F32

Calculated with VASP (r²SCAN+rVV10) and phonopy.

## The displacements

| Run | Atom | Displacement (Å) | Energy above the undisplaced cell (meV) | Restoring force over displacement (eV/Å²) | Electronic steps |
| --- | --- | --- | --- | --- | --- |
| 1 | F 1 | 0.0170 0.0106 −0.0000 | 3.40 | 15.000 | 9 |
| 2 | F 1 | −0.0170 0.0106 0.0000 | 1.58 | 6.649 | 9 |
| 3 | F 1 | 0.0061 0.0000 0.0190 | 1.45 | 6.440 | 9 |
| 4 | F 3 | 0.0170 0.0106 −0.0000 | 1.62 | 6.170 | 9 |
| 5 | F 3 | −0.0170 0.0106 0.0000 | 3.13 | 14.462 | 9 |
| 6 | F 3 | 0.0061 0.0000 0.0190 | 2.31 | 10.348 | 9 |
| 7 | F 9 | 0.0170 0.0106 −0.0000 | 3.48 | 15.694 | 9 |
| 8 | F 9 | −0.0170 0.0106 0.0000 | 3.44 | 15.551 | 9 |
| 9 | F 9 | 0.0061 0.0000 0.0190 | 3.88 | 16.810 | 9 |
| 10 | F 11 | 0.0170 0.0106 −0.0000 | 1.85 | 7.070 | 9 |
| 11 | F 11 | −0.0170 0.0106 0.0000 | 2.98 | 13.760 | 9 |
| 12 | F 11 | 0.0061 0.0000 0.0190 | 2.49 | 11.446 | 9 |
| 13 | F 13 | 0.0170 0.0106 −0.0000 | 3.01 | 13.716 | 9 |
| 14 | F 13 | −0.0170 0.0106 0.0000 | 1.69 | 6.382 | 9 |
| 15 | F 13 | 0.0061 0.0000 0.0190 | 2.69 | 11.201 | 9 |
| 16 | F 17 | 0.0170 0.0106 −0.0000 | 3.28 | 15.112 | 9 |
| 17 | F 17 | −0.0170 0.0106 0.0000 | 1.90 | 7.656 | 9 |
| 18 | F 17 | 0.0061 0.0000 0.0190 | 2.07 | 9.141 | 9 |
| 19 | F 23 | 0.0170 0.0106 −0.0000 | 3.49 | 15.771 | 9 |
| 20 | F 23 | −0.0170 0.0106 0.0000 | 3.48 | 15.557 | 9 |
| 21 | F 23 | 0.0061 0.0000 0.0190 | 3.51 | 16.142 | 9 |
| 22 | Si 57 | 0.0170 0.0106 −0.0000 | 7.94 | 38.259 | 9 |
| 23 | Si 57 | −0.0170 0.0106 0.0000 | 8.06 | 38.424 | 9 |
| 24 | Si 57 | 0.0061 0.0000 0.0190 | 8.07 | 39.353 | 9 |
| 25 | Sc 65 | 0.0170 0.0106 −0.0000 | 3.74 | 17.570 | 9 |
| 26 | Sc 65 | −0.0170 0.0106 0.0000 | 4.04 | 18.866 | 9 |
| 27 | Sc 65 | 0.0061 0.0000 0.0190 | 3.02 | 13.450 | 9 |
| 28 | F 1 | −0.0170 −0.0106 0.0000 | 3.10 | 14.524 | 9 |
| 29 | F 1 | 0.0170 −0.0106 −0.0000 | 1.70 | 6.686 | 9 |
| 30 | F 1 | −0.0061 0.0000 −0.0190 | 1.76 | 6.535 | 9 |
| 31 | F 3 | −0.0170 −0.0106 0.0000 | 1.45 | 6.166 | 9 |
| 32 | F 3 | 0.0170 −0.0106 −0.0000 | 3.34 | 14.825 | 9 |
| 33 | F 3 | −0.0061 0.0000 −0.0190 | 2.50 | 10.629 | 9 |
| 34 | F 9 | −0.0170 −0.0106 0.0000 | 3.61 | 16.600 | 9 |
| 35 | F 9 | 0.0170 −0.0106 −0.0000 | 3.24 | 14.753 | 9 |
| 36 | F 9 | −0.0061 0.0000 −0.0190 | 3.69 | 17.602 | 9 |
| 37 | F 11 | −0.0170 −0.0106 0.0000 | 1.57 | 7.040 | 9 |
| 38 | F 11 | 0.0170 −0.0106 −0.0000 | 3.29 | 14.535 | 9 |
| 39 | F 11 | −0.0061 0.0000 −0.0190 | 2.75 | 11.695 | 9 |
| 40 | F 13 | −0.0170 −0.0106 0.0000 | 2.97 | 13.111 | 9 |
| 41 | F 13 | 0.0170 −0.0106 −0.0000 | 1.47 | 6.369 | 9 |
| 42 | F 13 | −0.0061 0.0000 −0.0190 | 2.37 | 11.012 | 9 |
| 43 | F 17 | −0.0170 −0.0106 0.0000 | 3.29 | 14.673 | 9 |
| 44 | F 17 | 0.0170 −0.0106 −0.0000 | 1.74 | 7.652 | 9 |
| 45 | F 17 | −0.0061 0.0000 −0.0190 | 2.24 | 9.292 | 9 |
| 46 | F 23 | −0.0170 −0.0106 0.0000 | 3.61 | 16.669 | 9 |
| 47 | F 23 | 0.0170 −0.0106 −0.0000 | 3.22 | 14.888 | 10 |
| 48 | F 23 | −0.0061 0.0000 −0.0190 | 3.72 | 16.951 | 9 |
| 49 | Si 57 | −0.0170 −0.0106 0.0000 | 7.98 | 38.246 | 9 |
| 50 | Si 57 | 0.0170 −0.0106 −0.0000 | 7.93 | 38.443 | 9 |
| 51 | Si 57 | −0.0061 0.0000 −0.0190 | 8.30 | 39.433 | 9 |
| 52 | Sc 65 | −0.0170 −0.0106 0.0000 | 4.02 | 18.171 | 9 |
| 53 | Sc 65 | 0.0170 −0.0106 −0.0000 | 4.09 | 18.707 | 9 |
| 54 | Sc 65 | −0.0061 0.0000 −0.0190 | 2.93 | 13.219 | 9 |

## The run that the report quotes

```
DAV:   3    -0.609331191327E+03    0.22523E-01   -0.29622E-01  1208   0.254E+00    0.243E+00
DAV:   4    -0.609332042828E+03   -0.85150E-03   -0.61079E-02  1208   0.162E+00    0.527E-01
DAV:   5    -0.609328919954E+03    0.31229E-02   -0.11862E-02  1208   0.721E-01    0.170E-01
DAV:   6    -0.609329053720E+03   -0.13377E-03   -0.20979E-03  1200   0.274E-01    0.931E-02
DAV:   7    -0.609329012919E+03    0.40800E-04   -0.24203E-04  1264   0.110E-01    0.477E-02
DAV:   8    -0.609329025783E+03   -0.12864E-04   -0.36879E-05  1136   0.333E-02    0.871E-03
DAV:   9    -0.609329026062E+03   -0.27887E-06   -0.21103E-06   432   0.129E-02
   1 F= -.60932903E+03 E0= -.60932903E+03  d E =-.575212E-38
```

```
  FREE ENERGIE OF THE ION-ELECTRON SYSTEM (eV)
  ---------------------------------------------------
  free  energy   TOTEN  =      -609.32902606 eV

  energy  without entropy=     -609.32902606  energy(sigma->0) =     -609.32902606
 POSITION                                       TOTAL-FORCE (eV/Angst)
 -----------------------------------------------------------------------------------
     -1.60248      8.03768      2.64169        -0.005469     -0.010982      0.027132
     -1.60248      3.02411      2.64169        -0.001089      0.002131      0.012142
      1.23051      2.26464      1.63097        -0.004333      0.002322      0.003110
      1.23051      7.27821      1.63097         0.004638     -0.010604      0.003148
     -0.86600      5.53089      2.15983         0.010955     -0.011408     -0.007188
      7.14175      5.53089      2.15671         0.004598      0.009937      0.001546
      4.30876      4.77143      3.16743        -0.001507     -0.003599      0.005824
     -3.69899      4.77143      3.17055         0.001512     -0.004672      0.000398
     -0.52974      8.73848      0.41858        -0.148239     -0.005059     -0.124930
     -0.52974      3.72491      0.41858         0.001067     -0.001493     -0.012664
      5.24890      4.63837      0.72753         0.029329     -0.057187     -0.116460
     -2.75885      4.63837      0.73065        -0.004033     -0.007865      0.000963
     -2.41135      7.27271      0.38487         0.001912      0.041531     -0.079115
     -2.41135      2.25914      0.38487         0.006052      0.003913     -0.019234
      0.29037      7.14515      4.07088         0.005442     -0.007554      0.005890
      0.29037      2.13158      4.07088         0.006628     -0.003248     -0.000777
      1.54497      4.94957      1.29294         0.003623     -0.003765     -0.001677
     -6.46278      4.94957      1.29606         0.012664      0.008916     -0.002456
     -1.93874      6.23169      4.38295         0.004027     -0.002016      0.019151
      6.06901      6.23169      4.37983         0.002901     -0.001661      0.018645
      3.99430      2.44278      3.50547        -0.007484      0.000984      0.006058
      3.99430      7.45635      3.50547        -0.006474      0.002423      0.005502
     -4.59824      6.43030      1.31124        -0.006932     -0.004279     -0.002934
      3.40951      6.43030      1.30812        -0.004966     -0.002329     -0.003157
      7.95062      4.76593      4.41353        -0.004487      0.002886      0.025090
     -0.05713      4.76593      4.41665        -0.003014     -0.002026      0.015932
      2.12976      3.92351      3.49028        -0.003021     -0.004121      0.001998
      2.12976      8.93708      3.49028         0.005539     -0.004592      0.007349
      3.93679      4.49624      7.44010        -0.000035      0.001223      0.008076
     -4.07096      4.49624      7.44322        -0.015340      0.005502      0.008002
     -0.92351      7.58436      6.09446         0.003548      0.012717      0.018406
     -0.92351      2.57079      6.09446         0.003523     -0.000550      0.005138
      4.67328      1.98946      6.95824         0.007197      0.006660     -0.009882
      4.67328      7.00303      6.95824        -0.002235     -0.000850     -0.011093
      1.52583      5.07757      8.30699         0.001302      0.009085     -0.011673
      9.53357      5.07757      8.30387        -0.002726      0.069361     -0.089337
      5.00954      3.79545      5.21698         0.005967      0.001751      0.003967
     -2.99821      3.79545      5.22010         0.000779      0.001497     -0.002467
     -4.87982      5.26121      5.18639         0.001219      0.007307     -0.000937
      3.12793      5.26121      5.18327         0.001227      0.009929      0.001660
      2.78042      2.88198      5.52905        -0.007343     -0.000867      0.014113
      2.78042      7.89555      5.52905        -0.011456     -0.002497      0.020062
      5.48214      2.75442      9.21506         0.006267      0.016667     -0.006352
      5.48214      7.76799      9.21506        -0.001061      0.004580      0.000528
     -1.23797      5.25571      6.43250        -0.002940      0.003544      0.008245
      6.76978      5.25571      6.42938        -0.004763     -0.009790      0.020398
      3.60053      1.28866      9.18135        -0.004704      0.005183     -0.004239
      3.60053      6.30223      9.18135        -0.004492     -0.001443     -0.006990
      1.84029      7.76249      7.96895         0.017005     -0.030853     -0.106921
      1.84029      2.74892      7.96895         0.007672     -0.005765     -0.012749
      0.94103      6.10362      6.10964         0.007524      0.009018      0.011140
      0.94103      1.09006      6.10964         0.006744      0.000665      0.010732
     -2.17811      5.38877      8.87240         0.007190      0.002424     -0.014910
      5.82964      5.38877      8.86928         0.012295     -0.010197     -0.021422
      7.66903      3.59684      8.28869        -0.144406     -0.006555     -0.129543
     -0.33872      3.59684      8.29181        -0.003215      0.004707     -0.006811
      1.08325      8.71274      9.16198         0.267217     -0.001156      0.749073
      1.08934      3.69917      9.18102        -0.004551     -0.003613      0.033475
     -0.48702      6.20595      5.22043        -0.010067     -0.014352     -0.040391
      7.52073      6.20595      5.21731        -0.008428      0.004693     -0.040917
      3.55782      3.82119      4.37950         0.009224     -0.000471     -0.024297
     -4.44993      3.82119      4.38262         0.007617      0.002908     -0.023813
      1.98146      1.31440      0.41890        -0.006605     -0.022339      0.024372
      1.98146      6.32797      0.41890        -0.008977      0.019116      0.025511
      0.20918      8.84709      2.52932        -0.044270      0.001708     -0.073927
      0.20918      3.83352      2.52932        -0.004122      0.008921     -0.007150
     -2.67766      6.34030      2.27221         0.014941      0.046181     -0.034197
      5.33009      6.34030      2.26909         0.010465     -0.034113     -0.027684
      5.74845      3.68683      7.32772        -0.065108     -0.002906     -0.027291
     -2.25930      3.68683      7.33084         0.006903     -0.006224      0.005973
      2.86161      1.18005      7.07061         0.023935      0.016533     -0.011251
      2.86161      6.19362      7.07061         0.027246     -0.043919     -0.011915
 -----------------------------------------------------------------------------------
    total drift:                               -0.000384     -0.000299     -0.000133
```

## Frequencies at the wave vectors that the supercell holds, in THz

(0.500, 0.500, 0.000): 2.84 2.84 3.13 3.13 3.60 3.60 3.71 3.71 4.28 4.28 4.53 4.53 4.69 4.69 4.79 4.79 5.18 5.18 5.41 5.41 5.64 5.64 6.26 6.26 6.27 6.27 6.48 6.48 6.75 6.75 7.06 7.06 7.71 7.71 7.73 7.73 8.16 8.16 8.29 8.29 8.32 8.32 8.65 8.65 8.92 8.92 9.09 9.09 9.60 9.60 9.68 9.68 10.71 10.71 11.04 11.04 11.44 11.44 11.59 11.59 12.15 12.15 12.19 12.19 12.77 12.77 12.78 12.78 13.69 13.69 13.71 13.71 14.11 14.11 14.42 14.42 14.61 14.61 14.70 14.70 15.11 15.11 15.15 15.15 15.67 15.67 15.85 15.85 16.70 16.70 17.02 17.02 20.85 20.85 21.11 21.11 21.26 21.26 21.36 21.36 21.53 21.53 21.65 21.65 24.11 24.11 24.27 24.27

Further known sources of error: the phonons' missing dipole–dipole term.
